# Thermal conductivity of the lattice: Na2Li2TiSiF12, polymorph F3

The nominal charges in Na2Li2TiSiF12 are Na +1, Li +1, Ti +4, Si +4 and F -1.

Thermal conductivity of the lattice of polymorph F3, from three-phonon and isotope scattering in the learned potential (phono3py, relaxation times, with the terms between branches)
Polymorph F3 is an ensemble of orderings. The values are for ordering S20 (P2, 18 atoms) and ordering F3-3 (C2, 18 atoms), which stand for 72% and 28% of its weight at 300 K, each for itself and for any uncalculated orderings that are assigned to it. Its values are their averages with those weights, scaled to add up to one, at every temperature, and a spread is their weighted standard deviation. Each is a periodic ordering, so disorder within a crystal isn't included.
| T (K) | Mean over directions (W/(m K)) | Share from coherence between branches | Spread among orderings |
| --- | --- | --- | --- |
| 100 | 6.87 | 2% | 0.48 |
| 200 | 2.92 | 11% | 0.18 |
| 300 | 2.14 | 22% | 0.11 |
| 600 | 1.49 | 42% | 0.046 |
| 900 | 1.30 | 55% | 0.030 |

At 300 K, in W/(m K)
| Mean | Error bar | Along a in ordering S20 | Along b in ordering S20 | Along c in ordering S20 | Mean with 30 nm grains |
| --- | --- | --- | --- | --- | --- |
| 2.1 | ±0.4 | 1.42 | 2.22 | 2.57 | 1.75 |

Sources of the error bar of ordering S20, added in quadrature
| Source | Arithmetic | Change (W/(m K)) |
| --- | --- | --- |
| Mesh, carried on to an endless one | (2.070 − 1.969)/(∛(405/168) − 1) | 0.296 |
| Range of the constants | 1.941 − 1.969 | −0.028 |

Diffusivity κ/C and effusivity √(κC) of ordering S20, from the mean conductivity and the harmonic heat capacity
| T (K) | κ (W/(m K)) | C (MJ/(m³ K)) | Diffusivity (mm²/s) | Effusivity (W √s/(m² K)) |
| --- | --- | --- | --- | --- |
| 100 | 6.57 | 1.24 | 5.29 | 2860 |
| 300 | 2.07 | 2.82 | 0.735 | 2410 |
| 600 | 1.47 | 3.35 | 0.438 | 2220 |

The modes of ordering S20 at 300 K, with medians weighted by the heat carried as particles
| Median frequency (THz) | Speed (km/s) | Lifetime (ps) | Mean free path (nm) |
| --- | --- | --- | --- |
| 2.0 | 2.60 | 2.7 | 7.0 |

Anharmonicity of ordering S20
| T (K) | Width ÷ frequency, capped at 100%, mean by heat capacity | Heat capacity in overdamped modes | Anharmonic share of the rms force |
| --- | --- | --- | --- |
| 100 | 1.4% | 0.0% | 21% |
| 300 | 5.9% | 0.0% | 26% |
| 600 | 11.5% | 0.0% | 38% |

Limits and warnings
The bar is the mean's alone, and covers the mesh and the range of the third-order constants, but those constants weren't tested against DFT for ordering S20 or ordering F3-3. It doesn't cover the harmonic supercell's size, four-phonon scattering, the shift of frequencies with temperature or defects, which may matter more.
The error bar is the weighted mean of the orderings' own, which are 0.297 for ordering S20 and 0.512 for ordering F3-3.
With the force constants interpolated between the supercell's own wave vectors, ordering S20 has imaginary modes down to 1.13i THz, which are left out of any sum that meets them. At q = (−1/2, 0, 0) in the conventional cell's reciprocal axes, interpolation gives 1.13i THz, and a supercell that holds that wave vector gives 1.96 THz. So that mode is an artefact of the interpolation. False softness tends to overstate the atoms' thermal motion, and makes other values that hang on the lowest modes less sure.
With the force constants interpolated between the supercell's own wave vectors, ordering F3-3 has imaginary modes down to 0.85i THz, which are left out of any sum that meets them. At q = (0, 0, −1/5) in the conventional cell's reciprocal axes, interpolation gives 0.85i THz, and a supercell that holds that wave vector gives 1.23 THz. So that mode is an artefact of the interpolation. False softness tends to overstate the atoms' thermal motion, and makes other values that hang on the lowest modes less sure.
For Li in ordering S20 41% of the rms force isn't harmonic at 300 K, so that element's motion is rough from there.
For Li in ordering F3-3 44% of the rms force isn't harmonic at 300 K, so that element's motion is rough from there.
No separate long-range electric term is added to the phonons, so the splitting of longitudinal from transverse optical modes is missing at Γ and rough near it.
The values are for a perfect crystal, and assume that the phase survives at each temperature.

Wall time and hardware
The test of anharmonicity, the third-order constants and phono3py's three runs, in the learned potential, for ordering S20 (18 atoms in the cell): 463 s on one H100 and 20 CPU cores, both shared with up to five other calculations.
The test of anharmonicity, the third-order constants and phono3py's three runs, in the learned potential, for ordering F3-3 (18 atoms in the cell): 387 s on one H100 and 20 CPU cores, both shared with up to five other calculations.


The mesh misses the longest sound waves, which its part of the bar doesn't cover. In other structures that left the conductivity
  too low as a rule, most of all when cold. The Lorentzian lines also overstate the terms between branches, by up to 2% of the
  mean at 300 K in a rough test with damped oscillators, and by more when hot.